# Charges and bonding: LiInAgAuI6, polymorph F3

Calculated with VASP (r²SCAN+rVV10 and r²SCAN).

The nominal charges in LiInAgAuI6 are Li +1, In +3, Ag +1, Au +1 and I -1.

Charges and bonding of LiInAgAuI6 in polymorph F3
Structure: F3-1 (P1), 40 atoms, standing for 73% of the weight at 300 K
That share includes any other orderings that were assigned to it
Method: Bader basins of the density in r²SCAN with rVV10, by critic2

Bader charges (e) and basin volumes (Å³), as each element's mean (± is the change with lighter settings, and at least 0.01)
Li: +0.89 ± 0.01, nominal charge +1, volume 4.2
In: +1.14 ± 0.01, nominal charge +3, volume 22.1
Ag: +0.35 ± 0.01, nominal charge +1, volume 21.9
Au: -0.05 ± 0.01, nominal charge +1, volume 29.6, sites from -0.08 to -0.04
I: -0.39 ± 0.01, nominal charge -1, volume 49.0, sites from -0.51 to -0.14
Nominal charges are assumed with the formula, for every polymorph alike, and need not be this structure's oxidation states

Hirshfeld charges (e), as each element's mean
Li +0.08, In +0.33, Ag +0.13, Au +0.07, I -0.10

Least density on the line between neighbours (e/Å³), as a mean, with their mean distance and the ELF there
Au–I: 0.56 at 2.58 Å, ELF 0.46
In–I: 0.39 at 2.75 Å, ELF 0.43
Ag–I: 0.27 at 2.90 Å, ELF 0.19
Au–Au: 0.21 at 3.02 Å, ELF 0.14
Ag–Au: 0.19 at 2.99 Å, ELF 0.12
Ag–Ag: 0.15 at 3.02 Å, ELF 0.10
Li–I: 0.09 at 2.77 Å, ELF 0.03

Range of the smooth density's electrostatic energy at the nuclei, among each element's sites (eV; not core levels: no exchange, correlation or one-centre terms)
Li 0.10, In 0.01, Ag 0.08, Au 0.37, I 0.36

Wall time and hardware
Rough PBE steps, only to start the orbitals (for the charges), in VASP at 600 eV, 40 atoms of F3-1 (P1), 7 k-points, 240 bands: 603 s on 60 CPU cores (Intel(R) Xeon(R) Processor)
r²SCAN+rVV10, self-consistent (for the charges), in VASP at 600 eV, 40 atoms of F3-1 (P1), 7 k-points, 240 bands: 1447 s on 60 CPU cores (Intel(R) Xeon(R) Processor)
r²SCAN+rVV10, ELF of converged orbitals (for the charges), in VASP at 600 eV, 40 atoms of F3-1 (P1), 7 k-points, 240 bands: 36 s on 60 CPU cores (Intel(R) Xeon(R) Processor)
Rough PBE steps, only to start the orbitals (for the charges' error bars; the 2 starts that it took to settle the electrons), in VASP at 500 eV, 40 atoms of F3-1 (P1), 4 k-points, 240 bands: 510 s on 60 CPU cores (AMD EPYC)
r²SCAN, self-consistent (for the charges' error bars; the 2 passes that it took to settle the electrons), in VASP at 500 eV, 40 atoms of F3-1 (P1), 4 k-points, 240 bands: 2596 s on 60 CPU cores (AMD EPYC)
Bader basins in critic2, 40 atoms of F3-1 (P1), grid 100×144×600: 27.4 s with 16 CPU threads (Intel(R) Xeon(R) Processor)
Hirshfeld charges in critic2, 40 atoms of F3-1 (P1), grid 100×144×600: 44.4 s with 16 CPU threads (Intel(R) Xeon(R) Processor)
